# A swap for F1-1: NaInAgHgO2

Its self-consistent runs, the preliminary ones and those for corrections included. Energies and band edges depend on the cutoff and k-points, and different programs and functionals share no zero
| Program | Functional | Cutoff (eV) | Cell | Å³/atom | k-points | Energy (eV) | Pressure (GPa) | Largest force (eV/Å) |
| --- | --- | --- | --- | --- | --- | --- | --- | --- |
| Our DFT code | r2scan+rvv10 | 500 | Na6Ag6Hg6In6O12 | 15.464 | 9 | −177979.91904 | 0.073 | 0.1216 |
| Our DFT code | r2scan+rvv10 | 500 | Na6Ag6Hg6In6O12 | 15.512 | 33 | −177979.95756 | 0.002 | 0.0063 |
| Our DFT code | r2scan+rvv10 | 500 | Na6Ag6Hg6In6O12 | 15.512 | 48 | −177979.96113 | 0.005 | 0.0529 |
| Our DFT code | r2scan+rvv10 | 500 | Na18Ag18Hg18In18O36 | 15.512 | 6 | −533939.94621 | −0.088 | 0.0061 |
| Our DFT code | r2scan+rvv10 (spin) | 500 | Na18Ag18Hg18In18O36 | 15.512 | 6 | −533939.94621 | −0.088 | 0.0060 |
| Our DFT code | r2scan+rvv10 | 500 | Na18Ag18Hg18In18O36 | 15.512 | 8 | −533939.93603 | 0.026 | 0.0033 |
| Our DFT code | r2scan+rvv10 (spin) | 500 | Na18Ag18Hg18In18O36 | 15.512 | 8 | −533939.93603 | 0.026 | 0.0032 |
| Our DFT code | r2scan+rvv10 | 500 | Na18Ag18Hg18In18O36 | 15.512 | 6 | −533939.93368 | −0.058 | 0.0116 |
| Our DFT code | r2scan+rvv10 (spin) | 500 | Na18Ag18Hg18In18O36 | 15.512 | 6 | −533939.93368 | −0.058 | 0.0116 |
| Our DFT code | r2scan+rvv10 | 500 | Na6Ag6Hg6In6O12 | 15.512 | 86 | −177979.96411 | −0.009 | 0.0259 |
| Our DFT code | r2scan+rvv10 | 500 | Na6Ag6Hg6In6O12 | 15.512 | 33 | −177979.95745 |  |  |
| Our DFT code | r2scan+rvv10 | 500 | Na6Ag6Hg6In6O12 | 15.512 | 23 | −177980.01163 | −0.012 | 0.0490 |
| Our DFT code | r2scan+rvv10 | 500 | Na18Ag18Hg18In18O36 | 15.512 | 31 | −533939.79492 | −0.076 | 0.0565 |
| Our DFT code | r2scan+rvv10 | 500 | Na18Ag18Hg18In18O36 | 15.512 | 52 | −533939.79976 | 0.028 | 0.0426 |
| Our DFT code | r2scan+rvv10 | 500 | Na18Ag18Hg18In18O36 | 15.512 | 31 | −533939.80773 | −0.058 | 0.0421 |
| Our DFT code | r2scan+rvv10 | 500 | Na18Ag18Hg18In18O36 | 15.512 | 6 | −533940.04448 | −0.041 | 0.0185 |
| Our DFT code | r2scan+rvv10 | 500 | Na18Ag18Hg18In18O36 | 15.512 | 31 | −533939.89075 | −0.037 | 0.0448 |
